# Thermoelectric transport: KGdAl8O14, polymorph F2

The nominal charges in KGdAl8O14 are K +1, Gd +3, Al +3 and O -2.

Conditions
Spin–orbit coupling is left out, though it's strong in the open f shell of Gd. So the moments are of spin alone, and wherever f states carry the current these values may be off by far more than their error bars.

Seebeck coefficient from the bands alone at 300 K, by net doping, for F2-1 with a gap of 4.82 eV, in μV/K (VASP, r²SCAN+U without spin–orbit coupling; BoltzTraP2; ± is the largest change with a tenth of the k-points left out)
| State | Carriers | 10¹⁸ per cm³ | 10¹⁹ | 10²⁰ | 10¹⁹, with the rate following the density of states |
| --- | --- | --- | --- | --- | --- |
| F2-1 | holes (too heavy for band transport) | +691 | +493 ± 3 | +295 | +461 |
| F2-1 | electrons | −473 | −278 ± 1 | −109 | −216 |

Spins
U − J is 4.4 eV on Gd f, as fixed by linear response in this compound. The moments were started opposed, as in the lowest of the calculated orders, and the cell ended with 0.0 μB. That state is kept at every temperature.

No power factor or zT
Neither is given for holes and electrons, since their scattering wasn't calculated.
